# A pull to the peak of the stress for F1-1: K6CaPbSe4O12F2

Its self-consistent runs, the preliminary ones and those for corrections included. Energies and band edges depend on the cutoff and k-points, and different programs and functionals share no zero. A gap that is reported also takes in k-points off these meshes
| Program | Functional | Cutoff (eV) | Cell | Å³/atom | k-points | Energy (eV) | Band edges on its mesh (eV) | Pressure (GPa) | Largest force (eV/Å) |
| --- | --- | --- | --- | --- | --- | --- | --- | --- | --- |
| Our DFT code | r2scan+rvv10 | 500 | K12Ca2Pb2Se8O24F4 | 16.947 | 7 | −106690.08281 | 4.7108 9.1807 | −0.000 | 0.0002 |
| Our DFT code | r2scan+rvv10 | 500 | K12Ca2Pb2Se8O24F4 | 16.947 | 26 | −106690.08264 | 4.7291 9.1747 | 0.000 | 0.0004 |
| Our DFT code | r2scan+rvv10 | 500 | K12Ca2Pb2Se8O24F4 | 17.021 | 10 | −106690.06763 | 4.6706 9.1545 | −0.199 | 0.0018 |
| Our DFT code | r2scan+rvv10 | 500 | K12Ca2Pb2Se8O24F4 | 17.191 | 10 | −106690.04920 | 4.5616 9.0571 | −0.588 | 0.0017 |
| Our DFT code | r2scan+rvv10 | 500 | K12Ca2Pb2Se8O24F4 | 17.191 | 10 | −106690.05125 | 4.5752 9.0474 | −0.523 | 0.0021 |
| Our DFT code | r2scan+rvv10 | 500 | K12Ca2Pb2Se8O24F4 | 17.020 | 10 | −106690.05849 | 4.6753 9.1425 | −0.210 | 0.0005 |
| Our DFT code | r2scan+rvv10 | 500 | K12Ca2Pb2Se8O24F4 | 17.020 | 10 | −106690.05856 | 4.7028 9.1649 | −0.219 | 0.0017 |
| Our DFT code | r2scan+rvv10 | 500 | K12Ca2Pb2Se8O24F4 | 17.020 | 10 | −106690.05431 | 4.6917 9.1650 | −0.195 | 0.0016 |
| Our DFT code | r2scan+rvv10 | 500 | K12Ca2Pb2Se8O24F4 | 16.996 | 10 | −106690.06912 | 4.6699 9.1601 | −0.164 | 0.0014 |
| Our DFT code | r2scan+rvv10 | 500 | K12Ca2Pb2Se8O24F4 | 16.996 | 10 | −106690.06923 | 4.6710 9.1617 | −0.162 | 0.0020 |
| Our DFT code | r2scan+rvv10 | 500 | K12Ca2Pb2Se8O24F4 | 17.131 | 10 | −106689.88399 | 4.6026 9.0830 | −0.614 | 0.0017 |
| Our DFT code | r2scan+rvv10 | 500 | K12Ca2Pb2Se8O24F4 | 17.135 | 10 | −106689.88694 | 4.5954 9.0951 | −0.577 | 0.0021 |
| Our DFT code | r2scan+rvv10 | 500 | K12Ca2Pb2Se8O24F4 | 17.120 | 10 | −106689.89068 | 4.6150 9.1013 | −0.587 | 0.0013 |
| Our DFT code | r2scan+rvv10 | 500 | K12Ca2Pb2Se8O24F4 | 17.099 | 10 | −106689.89120 | 4.6354 9.1156 | −0.566 | 0.0018 |
| Our DFT code | r2scan+rvv10 | 500 | K12Ca2Pb2Se8O24F4 | 17.089 | 10 | −106689.89142 | 4.6465 9.1244 | −0.557 | 0.0021 |
| Our DFT code | r2scan+rvv10 | 500 | K12Ca2Pb2Se8O24F4 | 17.175 | 10 | −106689.35769 | 4.7561 9.0767 | −0.867 | 0.0020 |
| Our DFT code | r2scan+rvv10 | 500 | K12Ca2Pb2Se8O24F4 | 17.469 | 10 | −106689.36884 | 4.4731 8.8972 | −1.056 | 0.0014 |
| Our DFT code | r2scan+rvv10 | 500 | K12Ca2Pb2Se8O24F4 | 17.353 | 10 | −106689.39433 | 4.5921 8.9765 | −1.005 | 0.0020 |
| Our DFT code | r2scan+rvv10 | 500 | K12Ca2Pb2Se8O24F4 | 17.312 | 10 | −106689.39626 | 4.6303 9.0016 | −0.977 | 0.0011 |
| Our DFT code | r2scan+rvv10 | 500 | K12Ca2Pb2Se8O24F4 | 17.508 | 10 | −106688.68677 | 4.5959 8.7976 | −1.094 | 0.0027 |
| Our DFT code | r2scan+rvv10 | 500 | K12Ca2Pb2Se8O24F4 | 17.672 | 10 | −106688.69722 | 4.4745 8.7104 | −1.268 | 0.0016 |
| Our DFT code | r2scan+rvv10 | 500 | K12Ca2Pb2Se8O24F4 | 17.658 | 10 | −106688.69809 | 4.4871 8.7175 | −1.258 | 0.0004 |
| Our DFT code | r2scan+rvv10 | 500 | K12Ca2Pb2Se8O24F4 | 17.985 | 10 | −106687.86488 | 4.3510 8.4215 | −1.398 | 0.0106 |
| Our DFT code | r2scan+rvv10 | 500 | K12Ca2Pb2Se8O24F4 | 18.019 | 10 | −106687.86701 | 4.3339 8.4097 | −1.451 | 0.0033 |
| Our DFT code | r2scan+rvv10 | 500 | K12Ca2Pb2Se8O24F4 | 18.361 | 10 | −106686.93558 | 4.2023 8.1011 | −1.569 | 0.0092 |
| Our DFT code | r2scan+rvv10 | 500 | K12Ca2Pb2Se8O24F4 | 18.402 | 10 | −106686.94031 | 4.1896 8.0903 | −1.613 | 0.0108 |
| Our DFT code | r2scan+rvv10 | 500 | K12Ca2Pb2Se8O24F4 | 18.422 | 10 | −106686.94258 | 4.1764 8.0969 | −1.624 | 0.0099 |
| Our DFT code | r2scan+rvv10 | 500 | K12Ca2Pb2Se8O24F4 | 18.435 | 10 | −106686.94482 | 4.1728 8.1114 | −1.593 | 0.0062 |
| Our DFT code | r2scan+rvv10 | 500 | K12Ca2Pb2Se8O24F4 | 18.829 | 10 | −106685.99282 | 4.0412 7.7916 | −1.634 | 0.0061 |
| Our DFT code | r2scan+rvv10 | 500 | K12Ca2Pb2Se8O24F4 | 18.818 | 10 | −106686.05711 | 4.0567 7.7741 | −1.456 | 0.0030 |
| Our DFT code | r2scan+rvv10 | 500 | K12Ca2Pb2Se8O24F4 | 18.816 | 10 | −106686.08694 | 4.0676 7.7031 | −1.356 | 0.0059 |
| Our DFT code | r2scan+rvv10 | 500 | K12Ca2Pb2Se8O24F4 | 18.836 | 10 | −106686.08297 | 4.0557 7.7285 | −1.455 | 0.0070 |
| Our DFT code | r2scan+rvv10 | 500 | K12Ca2Pb2Se8O24F4 | 18.838 | 10 | −106686.08581 | 4.0567 7.7236 | −1.463 | 0.0128 |
| Our DFT code | r2scan+rvv10 | 500 | K12Ca2Pb2Se8O24F4 | 18.230 | 10 | −106687.41442 | 4.2524 8.2564 | −1.542 | 0.0096 |
| Our DFT code | r2scan+rvv10 | 500 | K12Ca2Pb2Se8O24F4 | 18.654 | 10 | −106686.49586 | 4.1035 7.9449 | −1.514 | 0.0062 |
| Our DFT code | r2scan+rvv10 | 500 | K12Ca2Pb2Se8O24F4 | 18.667 | 10 | −106686.50440 | 4.1054 7.9305 | −1.462 | 0.0099 |
| Our DFT code | r2scan+rvv10 | 500 | K12Ca2Pb2Se8O24F4 | 18.672 | 10 | −106686.50795 | 4.1071 7.9188 | −1.455 | 0.0095 |
| Our DFT code | r2scan+rvv10 | 500 | K12Ca2Pb2Se8O24F4 | 18.333 | 10 | −106687.18104 | 4.2116 8.1862 | −1.574 | 0.0068 |
| Our DFT code | r2scan+rvv10 | 500 | K12Ca2Pb2Se8O24F4 | 18.562 | 10 | −106686.71718 | 4.1309 8.0311 | −1.531 | 0.0088 |
